# Phonons of TiSi in DFT: Sc2Ti3Si3H30

Calculated with VASP (r²SCAN+rVV10) and phonopy.

## The displacements

| Run | Atom | Displacement (Å) | Energy above the undisplaced cell (meV) | Restoring force over displacement (eV/Å²) | Electronic steps |
| --- | --- | --- | --- | --- | --- |
| 1 | Si 1 | −0.0103 −0.0172 0.0000 | 2.80 | 14.828 | 16 |
| 2 | Si 1 | 0.0109 0.0000 −0.0168 | 2.87 | 12.712 | 16 |
| 3 | Ti 49 | −0.0103 −0.0172 0.0000 | 2.54 | 11.795 | 16 |
| 4 | Ti 49 | 0.0109 0.0000 −0.0168 | 1.53 | 10.823 | 16 |
| 5 | Si 1 | 0.0103 0.0172 0.0000 | 3.10 | 14.718 | 16 |
| 6 | Si 1 | −0.0109 0.0000 0.0168 | 2.22 | 12.751 | 16 |
| 7 | Ti 49 | 0.0103 0.0172 0.0000 | 2.20 | 11.868 | 16 |
| 8 | Ti 49 | −0.0109 0.0000 0.0168 | 2.85 | 11.080 | 16 |

## The run that the report quotes

```
DAV:  10    -0.121111722425E+04   -0.24391E-03   -0.19488E-03 23664   0.140E-01    0.494E-02
DAV:  11    -0.121111725455E+04   -0.30301E-04   -0.79089E-04 23064   0.975E-02    0.305E-02
DAV:  12    -0.121111726612E+04   -0.11572E-04   -0.35705E-04 22832   0.495E-02    0.186E-02
DAV:  13    -0.121111727082E+04   -0.47062E-05   -0.14120E-04 13640   0.281E-02    0.107E-02
DAV:  14    -0.121111727139E+04   -0.57048E-06   -0.66313E-05 12488   0.223E-02    0.523E-03
DAV:  15    -0.121111727143E+04   -0.38606E-07   -0.36023E-05 12072   0.186E-02    0.342E-03
DAV:  16    -0.121111727312E+04   -0.16824E-05   -0.16299E-05 11168   0.171E-02
   1 F= -.12111173E+04 E0= -.12110521E+04  d E =-.130419E+00
```

```
  FREE ENERGIE OF THE ION-ELECTRON SYSTEM (eV)
  ---------------------------------------------------
  free  energy   TOTEN  =     -1211.11727312 eV

  energy  without entropy=    -1210.98685362  energy(sigma->0) =    -1211.05206337
 POSITION                                       TOTAL-FORCE (eV/Angst)
 -----------------------------------------------------------------------------------
      6.77648     -8.16179      1.77261         0.099752      0.276318      0.006426
      6.78675     -4.52479      1.77261        -0.016169     -0.009453      0.011267
      6.78675     -0.90496      1.77261        -0.015950     -0.000192      0.011903
      0.28912     -8.14463     -3.21624        -0.015609     -0.000027      0.011196
      0.28912     -4.52479     -3.21624        -0.015902     -0.000088      0.011947
      6.78675     -0.90496      6.76147        -0.016017     -0.000358      0.012196
      0.28912     -8.14463      1.77261        -0.015752     -0.000286      0.011683
      0.28912     -4.52479      1.77261        -0.016262      0.000323      0.011509
      6.78675     -0.90496     -8.20509        -0.015795     -0.009932      0.011315
      0.28912     -8.14463      6.76147        -0.015688      0.000136      0.012534
      6.78675     -4.52479     -3.21624        -0.015796     -0.000194      0.011809
      6.78675     -0.90496     -3.21624        -0.015871     -0.000054      0.012076
     -0.28912     -9.95455      3.21624         0.016255      0.000022     -0.011966
     -0.28912     -6.33471      3.21624         0.016587      0.000298     -0.011724
      6.20850     -2.71488     -6.76147         0.016646      0.000621     -0.012777
     -0.28912     -9.95455      8.20509         0.016004     -0.000606     -0.013218
      6.20850     -6.33471     -1.77261         0.017316      0.000304     -0.011287
      6.20850     -2.71488     -1.77261         0.016255      0.000272     -0.011848
     -0.28912     -9.95455     -6.76147        -0.000404     -0.058323      0.037349
      6.20850     -6.33471      3.21624         0.028739     -0.038387     -0.042738
      6.20850     -2.71488      3.21624         0.015973      0.000101     -0.011297
     -0.28912     -9.95455     -1.77261         0.016403      0.000350     -0.012082
     -0.28912     -6.33471     -1.77261         0.015879      0.000162     -0.011952
     -0.28912     -2.71488     -1.77261         0.015872      0.000139     -0.011676
      2.95969     -9.95455     -5.71067         0.016525     -0.000267      0.011615
      2.95969     -6.33471     -5.71067         0.015289     -0.001227      0.010523
      2.95969     -2.71488     -5.71067         0.015983     -0.000009      0.011776
      2.95969     -9.95455     -0.72181         0.014214      0.001128      0.011143
      2.95969     -6.33471     -0.72181         0.016584      0.000830      0.012197
      2.95969     -2.71488     -0.72181         0.015850      0.000033      0.012106
      2.95969     -9.95455      4.26704         0.015750      0.000409      0.011382
      2.95969     -6.33471      4.26704         0.015280      0.001582      0.012368
      2.95969     -2.71488      4.26704         0.015659      0.000156      0.011850
     -3.53794     -9.95455     -0.72181         0.017073     -0.000547      0.011966
      2.95969     -6.33471      9.25589         0.015379     -0.000972      0.011743
      9.45731     -2.71488     -0.72181         0.016084      0.000265      0.011569
     -2.95969     -8.14463      0.72181        -0.020934      0.001092     -0.009741
      3.53794     -4.52479     -9.25589        -0.016307     -0.001173     -0.009673
     10.03556     -0.90496      0.72181        -0.017124     -0.000823     -0.011277
      3.53794     -8.14463     -4.26704        -0.016434     -0.000032     -0.011767
      3.53794     -4.52479     -4.26704        -0.016057     -0.000191     -0.011674
      3.53794     -0.90496     -4.26704        -0.016277     -0.000107     -0.011424
      3.53794     -8.14463      0.72181        -0.020751      0.001146     -0.012999
      3.53794     -4.52479      0.72181        -0.015207     -0.000596     -0.011785
      3.53794     -0.90496      0.72181        -0.016271     -0.000253     -0.012896
      3.53794     -8.14463      5.71067        -0.016093      0.000195     -0.011008
      3.53794     -4.52479      5.71067        -0.015791     -0.000321     -0.011691
      3.53794     -0.90496      5.71067        -0.016372     -0.000110     -0.011714
      1.13849     -8.14463     -5.62546         0.012059     -0.001603     -0.030922
      1.13849     -4.52479     -5.62546         0.016975     -0.001522     -0.025257
      7.63611     -0.90496      4.35225         0.018419     -0.000235     -0.025680
      1.13849     -8.14463     -0.63660         0.018053     -0.000609     -0.025046
      1.13849     -4.52479     -0.63660         0.017928      0.000343     -0.025068
      1.13849     -0.90496     -0.63660         0.017856     -0.000249     -0.025519
      1.13849     -8.14463      4.35225         0.018568     -0.000257     -0.025549
      1.13849     -4.52479      4.35225         0.018087      0.000331     -0.024554
      7.63611     -0.90496     -5.62546         0.018309     -0.000286     -0.025834
      7.63611     -8.14463     -0.63660         0.010806     -0.000795     -0.011707
      7.63611     -4.52479     -0.63660         0.016899     -0.001602     -0.023773
      7.63611     -0.90496     -0.63660         0.018190     -0.000311     -0.024661
     -1.13849     -9.95455      0.63660        -0.016850     -0.000423      0.023777
     -1.13849     -6.33471      0.63660        -0.017400      0.000453      0.023824
     -1.13849     -2.71488      0.63660        -0.017792     -0.001327      0.023720
     -1.13849     -9.95455      5.62546        -0.017383      0.000023      0.025384
      5.35913     -6.33471     -4.35225        -0.017410      0.000514      0.026159
      5.35913     -2.71488     -4.35225        -0.016615     -0.000390      0.025643
      5.35913     -9.95455      0.63660        -0.058891     -0.056530     -0.006383
      5.35913     -6.33471      0.63660        -0.007916     -0.019596      0.033358
      5.35913     -2.71488      0.63660        -0.017089     -0.000954      0.024878
     -1.13849     -9.95455     -4.35225        -0.018497      0.000159      0.026398
      5.35913     -6.33471      5.62546        -0.017833      0.000231      0.024091
      5.35913     -2.71488      5.62546        -0.018072     -0.000564      0.025818
     -4.38730     -9.95455      1.85782        -0.009697     -0.016955     -0.023609
      2.11032     -6.33471     -8.11988        -0.068451     -0.054652     -0.030038
      8.60795     -2.71488      1.85782        -0.018092     -0.001117     -0.025789
      2.11032     -9.95455     -3.13103        -0.017919      0.000156     -0.024878
      2.11032     -6.33471     -3.13103        -0.017320      0.000691     -0.024744
      2.11032     -2.71488     -3.13103        -0.017351     -0.000271     -0.024520
      2.11032     -9.95455      1.85782        -0.016015     -0.000698     -0.025835
      2.11032     -6.33471      1.85782        -0.016399      0.000119     -0.024901
      2.11032     -2.71488      1.85782        -0.017781     -0.000848     -0.025138
      2.11032     -9.95455      6.84668        -0.017766     -0.000012     -0.024303
      2.11032     -6.33471      6.84668        -0.017085      0.000324     -0.025136
      8.60795     -2.71488     -3.13103        -0.017191     -0.000336     -0.024384
     -2.11032     -8.14463      3.13103         0.015008      0.001020      0.024513
      4.38730     -4.52479     -6.84668         0.015581      0.000353      0.024618
      4.38730     -0.90496     -6.84668         0.016031     -0.001258      0.025093
      4.38730     -8.14463     -1.85782         0.017054     -0.000253      0.025340
      4.38730     -4.52479     -1.85782         0.016672     -0.000327      0.025157
      4.38730     -0.90496     -1.85782         0.017389     -0.000337      0.024172
      4.38730     -8.14463      3.13103         0.003137     -0.001263      0.033289
      4.38730     -4.52479      3.13103         0.017471      0.000332      0.025439
      4.38730     -0.90496      3.13103         0.017222     -0.000438      0.024660
     -2.11032     -8.14463     -1.85782         0.017587      0.000719      0.024312
      4.38730     -4.52479      8.11988         0.017239      0.000079      0.025586
     10.88492     -0.90496     -1.85782         0.017755     -0.001183      0.024765
 -----------------------------------------------------------------------------------
    total drift:                               -0.000865      0.000109     -0.000352
```

## Frequencies at the wave vectors that the supercell holds, in THz

(−0.167, 0.250, 0.500): 4.04 4.04 5.02 5.02 6.07 6.07 6.67 6.67 7.64 7.64 7.95 7.95 9.83 9.83 10.53 10.53 10.84 10.84 11.70 11.70 12.87 12.87 13.90 13.90

(−0.333, 0.000, 0.000): 4.10 4.93 5.60 5.73 5.79 6.22 6.22 6.85 7.43 7.68 7.69 8.56 9.52 9.91 9.97 10.34 10.66 11.14 11.38 11.81 13.23 13.29 14.00 14.04

(0.000, 0.500, 0.000): 4.44 4.44 4.60 4.60 6.27 6.27 7.47 7.47 7.52 7.52 7.94 7.94 9.75 9.75 10.34 10.34 10.37 10.37 11.68 11.68 12.69 12.69 13.90 13.90

(−0.333, 0.500, 0.000): 5.21 5.21 5.69 5.69 6.57 6.57 7.37 7.37 7.60 7.60 7.95 7.95 9.55 9.55 10.22 10.22 10.58 10.58 11.65 11.65 13.13 13.13 13.94 13.94

(0.500, 0.250, 0.500): 5.77 5.77 5.77 5.77 6.47 6.47 6.47 6.47 7.97 7.97 7.97 7.97 9.98 9.98 9.98 9.98 11.07 11.07 11.07 11.07 13.76 13.76 13.76 13.76
